# More states and competing phases in DFT: Sr5Ge2Cl2

DFT here is VASP in r²SCAN+rVV10.

SrGe, as DFT relaxed it:
Cmcm; a 4.808, b 11.319, c 4.176, α 90.0, β 90.0, γ 90.0
Sr 4c 0.500 0.637 0.250
Ge 4c 0.500 0.930 0.250
Sr has 7 Ge at 3.27–3.36 Å; Ge–Ge contacts of 2.63 Å.

The relaxation of SrGe on the coarser k-mesh, printed by the script:
step  energy/eV  volume/Å³  force/(eV/Å)  pressure/GPa  cycles
   1  -68.92735    115.251        0.2032        -0.467      10
   2  -68.92884    112.961         0.172         0.305      13
   3  -68.94546     114.15        0.0758         0.105      11
   4  -68.93513    116.328        0.1831        -0.573      11
   5  -68.95004    114.644        0.0052        -0.035      12
   6  -68.95016    114.497        0.0009         0.046      15
   7  -68.95821    114.497        0.1806        -0.168      10
   8  -68.95715    112.222        0.1785         0.727      11
   9    -68.973    113.508        0.0652         0.041      14
  10  -68.97596    113.655        0.0079         0.023      14

VASP's OSZICAR for SrGe, on the final 8×8×6 k-mesh:
       N       E                     dE             d eps       ncg     rms          rms(c)
DAV:   1    -0.690051848555E+02   -0.69005E+02   -0.12475E+00 11930   0.114E+01    0.215E+01
DAV:   2    -0.689795826327E+02    0.25602E-01   -0.98743E-02 13546   0.430E+00    0.136E+01
DAV:   3    -0.689814420844E+02   -0.18595E-02   -0.70247E-02 13896   0.232E+00    0.454E+00
DAV:   4    -0.689772079721E+02    0.42341E-02   -0.23271E-02 13714   0.180E+00    0.226E+00
DAV:   5    -0.689774721170E+02   -0.26414E-03   -0.14636E-03 13586   0.253E-01    0.413E-01
DAV:   6    -0.689774600828E+02    0.12034E-04   -0.14603E-04 14322   0.146E-01    0.687E-02
DAV:   7    -0.689774428115E+02    0.17271E-04   -0.23051E-05 11090   0.492E-02    0.446E-02
DAV:   8    -0.689774452970E+02   -0.24855E-05   -0.45300E-06 11280   0.274E-02    0.542E-02
DAV:   9    -0.689774432381E+02    0.20589E-05   -0.26575E-07  6492   0.567E-03    0.210E-02
DAV:  10    -0.689774429260E+02    0.31209E-06   -0.13586E-07  6432   0.422E-03
   1 F= -.68977443E+02 E0= -.68975685E+02  d E =-.351514E-02

Sr5Ge3, as DFT relaxed it:
I4/mcm; a 8.107, b 8.107, c 15.758, α 90.0, β 90.0, γ 90.0
Sr 16l 0.321 0.821 0.360
Sr 4c 0.000 0.000 0.500
Ge 8h 0.387 0.113 0.500
Ge 4a 0.500 0.500 0.250
Sr has 4 or 5 Ge at 3.25–3.45 Å; Ge–Ge contacts of 2.59 Å.

The relaxation of Sr5Ge3 on the coarser k-mesh, printed by the script:
step   energy/eV  volume/Å³  force/(eV/Å)  pressure/GPa  cycles
   1  -287.02375    526.655        0.0266        -0.493       8
   2  -287.03807    516.192        0.0306         0.117      24
   3  -287.04048    517.831        0.0048         0.029      14

VASP's OSZICAR for Sr5Ge3, on the final 5×5×4 k-mesh:
       N       E                     dE             d eps       ncg     rms          rms(c)
DAV:   1    -0.287133081826E+03   -0.28713E+03   -0.68468E+00  8692   0.196E+01    0.439E+01
DAV:   2    -0.287040255592E+03    0.92826E-01   -0.65650E-01 10492   0.658E+00    0.286E+01
DAV:   3    -0.287058233565E+03   -0.17978E-01   -0.36922E-01  9676   0.424E+00    0.113E+01
DAV:   4    -0.287038577896E+03    0.19656E-01   -0.14150E-01 10732   0.302E+00    0.475E+00
DAV:   5    -0.287040144921E+03   -0.15670E-02   -0.11887E-02 12396   0.662E-01    0.110E+00
DAV:   6    -0.287039858048E+03    0.28687E-03   -0.11566E-03 11036   0.260E-01    0.183E-01
DAV:   7    -0.287039817444E+03    0.40604E-04   -0.22422E-04 11668   0.801E-02    0.201E-01
DAV:   8    -0.287039818629E+03   -0.11850E-05   -0.18539E-05  7876   0.368E-02
   1 F= -.28703982E+03 E0= -.28702758E+03  d E =-.244796E-01

Sr7Ge6, as DFT relaxed it:
Pnma; a 7.762, b 23.522, c 8.511, α 90.0, β 90.0, γ 90.0
Sr 8d 0.528 0.162 0.321
Sr 8d 0.632 0.642 0.184
Sr 8d 0.838 0.018 0.321
Sr 4c 0.802 0.750 0.478
Ge 8d 0.505 0.552 0.464
Ge 8d 0.698 0.096 0.027
Ge 4c 0.680 0.750 0.904
Ge 4c 0.905 0.750 0.118
Sr has 5 to 7 Ge at 3.10–3.81 Å; Ge–Ge contacts of 2.52–2.58 Å.

The relaxation of Sr7Ge6 on the coarser k-mesh, printed by the script:
step   energy/eV  volume/Å³  force/(eV/Å)  pressure/GPa  cycles
   1  -907.14404   1585.736        0.0728        -0.663      11
   2  -907.21606    1554.23        0.0747         0.102      14
   3  -907.24193   1556.192        0.0335        -0.085      17
   4  -907.24983   1554.039        0.0075         0.044      18

VASP's OSZICAR for Sr7Ge6, on the final 5×4×2 k-mesh:
       N       E                     dE             d eps       ncg     rms          rms(c)
DAV:   1    -0.907522722940E+03   -0.90752E+03   -0.18310E+01 15465   0.154E+01    0.667E+01
DAV:   2    -0.907339809133E+03    0.18291E+00   -0.13482E+00 19860   0.672E+00    0.400E+01
DAV:   3    -0.907349947158E+03   -0.10138E-01   -0.11694E+00 18525   0.524E+00    0.854E+00
DAV:   4    -0.907311992689E+03    0.37954E-01   -0.37837E-01 20745   0.375E+00    0.519E+00
DAV:   5    -0.907320632424E+03   -0.86397E-02   -0.99368E-02 22635   0.107E+00    0.388E+00
DAV:   6    -0.907319496145E+03    0.11363E-02   -0.80932E-03 20130   0.775E-01    0.141E+00
DAV:   7    -0.907319024600E+03    0.47154E-03   -0.56199E-03 20355   0.605E-01    0.307E-01
DAV:   8    -0.907319054769E+03   -0.30170E-04   -0.27405E-03 20010   0.227E-01    0.174E-01
DAV:   9    -0.907319039340E+03    0.15430E-04   -0.19207E-04 17460   0.464E-02    0.323E-01
DAV:  10    -0.907318922646E+03    0.11669E-03   -0.16620E-04 11895   0.686E-02    0.124E-01
DAV:  11    -0.907318980562E+03   -0.57916E-04   -0.34429E-05 10290   0.512E-02    0.192E-02
DAV:  12    -0.907318974794E+03    0.57677E-05   -0.16395E-05  9915   0.153E-02
   1 F= -.90731897E+03 E0= -.90724546E+03  d E =-.147021E+00
